# The study of a defect for S9: Ra2HoIn2I13

Its self-consistent runs, the preliminary ones and those for corrections included. Energies and band edges depend on the cutoff and k-points, and different programs and functionals share no zero. A gap that is reported also takes in k-points off these meshes
| Program | Functional | Cutoff (eV) | Cell | Å³/atom | k-points | Energy (eV) | Band edges on its mesh (eV) | Pressure (GPa) | Largest force (eV/Å) |
| --- | --- | --- | --- | --- | --- | --- | --- | --- | --- |
| VASP | r2scan (4f in the core) | 600 | Ra4Ho2In4I26 | 47.094 | 6 | −1099.74433 |  | 0.473 | 0.0382 |
| VASP | r2scan (4f in the core) | 600 | Ra4Ho2In4I26 | 47.094 | 20 | −1099.74622 |  | 0.474 | 0.0387 |
| VASP | r2scan (4f in the core) | 600 | Ra4Ho2In4I26 | 47.094 | 20 | −1099.74620 |  | 0.467 | 0.0368 |
| Our DFT code | hse06 (4f in the core) | 500 | Ra4Ho2In4I26 | 47.094 | 3 | −246858.54318 | 3.5961 6.7654 |  |  |
| VASP | r2scan (4f in the core) | 600 | Ra4Ho2In4I26 | 47.094 | 10 | −1099.74629 |  | 0.476 | 0.0389 |
| VASP | r2scan (4f in the core) | 330 | Ra4Ho2In4I26 | 47.094 | 10 | −1099.56411 |  | 0.398 | 0.0349 |
| VASP | r2scan+rvv10 (4f in the core) | 330 | Ra4Ho2In4I26 | 47.094 | 10 | −1089.37198 |  | −0.110 | 0.0299 |
| VASP | hse06 (4f in the core) | 330 | Ra4Ho2In4I26 | 47.094 | 1 | −125.70586 |  |  |  |
| Our DFT code | hse06 (4f in the core) | 500 | Ra4Ho2In4I26 | 47.094 | 1 | −246858.34490 | 3.5891 6.7729 |  |  |
| Our DFT code | pbesol (4f in the core) | 500 | Ra4Ho2In4I26 | 47.094 | 6 | −292304.16907 | 3.9882 6.0846 | −0.434 | 0.1919 |
| Our DFT code | pbesol (4f in the core) | 500 | Ra4Ho2In4I26 | 47.094 | 20 | −292304.17223 | 3.9880 6.0846 | −0.435 | 0.1914 |
| Our DFT code | pbesol (4f in the core) | 500 | Ra4Ho2In4I26 | 47.094 | 20 | −292304.17223 | 3.9880 6.0846 |  |  |
| Our DFT code | pbesol (4f in the core) | 500 | Ra4Ho2In4I26 | 47.094 | 7 | −292304.17162 | 3.9676 6.0846 |  |  |
| VASP | r2scan+rvv10 (4f in the core) | 330 | Ho2 | 31.444 | 95 | −65.25946 |  | −0.536 | 0.0000 |
| VASP | r2scan+rvv10 | 330 | In1 | 26.256 | 183 | −22.21463 |  | −1.418 | 0.0000 |
| VASP | r2scan+rvv10 | 330 | Ra1 | 72.799 | 35 | −64.06024 |  | −0.416 | 0.0000 |
| VASP | r2scan+rvv10 (spin, 4f in the core) | 500 | Ho2I6 | 47.050 | 4 | −224.04359 |  |  | 0.0555 |
| VASP | r2scan+rvv10 (4f in the core) | 600 | Ho2I6 | 41.946 | 4 | −224.14514 |  | 0.015 | 0.0027 |
| VASP | r2scan+rvv10 (4f in the core) | 600 | Ho2I6 | 41.854 | 4 | −224.18281 |  | 0.009 | 0.0029 |
| VASP | r2scan+rvv10 (4f in the core) | 600 | Ho2I6 | 41.854 | 14 | −224.18326 |  | 0.004 | 0.0034 |
| VASP | r2scan+rvv10 (spin) | 500 | In2I6 | 41.817 | 10 | −195.37711 |  |  | 0.0607 |
| VASP | r2scan+rvv10 | 600 | In2I6 | 39.793 | 6 | −195.40604 |  | 0.001 | 0.0163 |
| VASP | r2scan+rvv10 | 600 | In2I6 | 39.793 | 24 | −195.42696 |  | −0.045 | 0.0297 |
| VASP | r2scan+rvv10 (spin) | 500 | Ra4I8 | 45.977 | 6 | −475.64024 |  |  | 0.1343 |
| VASP | r2scan+rvv10 | 600 | Ra4I8 | 44.560 | 5 | −475.71746 |  | 0.016 | 0.0119 |
| VASP | r2scan+rvv10 | 600 | Ra4I8 | 44.560 | 16 | −475.74414 |  | −0.025 | 0.0195 |
| VASP | r2scan+rvv10 (spin) | 500 | Ra1I8In2 | 57.382 | 4 | −313.45057 |  |  | 0.1263 |
| VASP | r2scan+rvv10 | 600 | Ra1I8In2 | 47.388 | 4 | −313.82586 |  | 0.010 | 0.0277 |
| VASP | r2scan+rvv10 | 600 | Ra1I8In2 | 47.654 | 4 | −313.80471 |  | −0.018 | 0.0197 |
| VASP | r2scan+rvv10 | 600 | Ra1I8In2 | 47.654 | 16 | −313.83330 |  | −0.040 | 0.0415 |
| VASP | r2scan+rvv10 (spin) | 500 | In2I2 | 37.360 | 12 | −95.23476 |  |  | 0.0540 |
| VASP | r2scan+rvv10 | 600 | In2I2 | 36.656 | 8 | −95.20262 |  | 0.001 | 0.0047 |
| VASP | r2scan+rvv10 | 600 | In2I2 | 36.656 | 33 | −95.24930 |  | −0.187 | 0.0753 |
| VASP | r2scan+rvv10 (spin) | 500 | In8I12 | 45.989 | 4 | −480.56721 |  |  | 0.1120 |
| VASP | r2scan+rvv10 | 600 | In8I12 | 41.610 | 3 | −480.84306 |  | −0.009 | 0.0217 |
| VASP | r2scan+rvv10 | 600 | In8I12 | 41.753 | 4 | −480.79374 |  | 0.006 | 0.0079 |
| VASP | r2scan+rvv10 | 600 | In8I12 | 41.753 | 11 | −480.81780 |  | 0.010 | 0.0170 |
| VASP | r2scan+rvv10 (spin) | 500 | In8I16 | 44.304 | 5 | −581.31079 |  |  | 0.0279 |
| VASP | r2scan+rvv10 | 600 | In8I16 | 42.936 | 3 | −581.33324 |  | −0.056 | 0.0092 |
| VASP | r2scan+rvv10 | 600 | In8I16 | 42.936 | 10 | −581.39977 |  | −0.080 | 0.0332 |

Its other runs
| Program | Run | Functional | Cutoff or basis | Atoms | k-mesh | Charge | Energy (eV) | Levels round the gap (eV) |
| --- | --- | --- | --- | --- | --- | --- | --- | --- |
| VASP | supercell | pbesol | 300 eV | 72 | one point |  | −225.63561 | 1.051 1.061 3.321 3.329 |
| VASP | supercell | pbesol | 300 eV | 72 | one point |  | −220.14007 | 1.058 1.076 3.063 3.341 |
| VASP | supercell | pbesol | 300 eV | 72 | one point |  | −220.14308 | 1.061 1.071 3.050 3.340 |
| VASP | supercell | pbesol | 300 eV | 72 | one point | +2 | −222.32416 | 0.950 1.179 1.182 3.022 |
| VASP | supercell | pbesol | 300 eV | 72 | one point | +2 | −223.14849 | 1.103 1.231 2.466 2.623 |
| VASP | supercell | pbesol | 300 eV | 72 | one point | +2 | −223.12436 | 1.114 1.226 2.476 2.643 |
| VASP | supercell | pbesol | 300 eV | 72 | one point | -2 | −214.06597 | 1.266 2.904 2.918 3.299 |
| VASP | supercell | pbesol | 300 eV | 72 | one point | -2 | −214.35712 | 1.491 2.615 3.208 3.285 |
| VASP | supercell | pbesol | 300 eV | 72 | one point | -2 | −214.35304 | 1.506 2.650 3.214 3.285 |
| VASP | supercell | pbesol | 300 eV | 72 | one point | -2 | −214.35974 | 1.495 2.611 3.216 3.282 |
| VASP | supercell | pbesol | 300 eV | 72 | one point | -2 | −214.35507 | 1.494 2.631 3.213 3.287 |
| VASP | supercell | pbesol | 300 eV | 72 | one point |  | −220.14446 | 1.070 1.084 3.051 3.334 |
| VASP | supercell | pbesol | 300 eV | 72 | one point | -1 | −217.16513 | 1.248 2.877 3.246 3.345; 1.123 1.278 3.055 3.247 |
| VASP | supercell | pbesol | 300 eV | 72 | one point | -1 | −217.16713 | 1.158 2.790 3.296 3.329; 1.088 1.186 2.970 3.299 |
| VASP | supercell | pbesol | 300 eV | 72 | one point | -1 | −217.16582 | 1.240 2.876 3.251 3.354; 1.118 1.269 3.056 3.252 |
| VASP | supercell | pbesol | 300 eV | 72 | one point | +1 | −221.22490 | 0.984 0.997 3.027 3.347; 1.030 1.069 1.082 3.037 |
| VASP | supercell | pbesol | 300 eV | 72 | one point | +1 | −221.29644 | 1.132 1.330 2.927 3.347; 1.076 1.132 1.651 2.955 |
| VASP | supercell | pbesol | 300 eV | 72 | one point | +1 | −221.22112 | 0.973 0.985 3.018 3.345; 1.024 1.052 1.066 3.029 |
| VASP | supercell | r2scan+rvv10 | 330 eV | 72 | one point |  | −2178.74674 | 1.045 1.048 3.726 3.729 |
| VASP | supercell | r2scan+rvv10 | 330 eV | 72 | one point |  | −2164.43808 | 1.077 1.091 3.436 3.751 |
| VASP | supercell | r2scan+rvv10 | 330 eV | 72 | one point | +2 | −2167.14703 | 1.106 1.253 2.434 2.953 |
| VASP | supercell | r2scan+rvv10 | 330 eV | 72 | one point | -2 | −2158.05320 | 1.526 2.801 3.603 3.652 |
| VASP | supercell | r2scan+rvv10 | 330 eV | 72 | one point | -1 | −2161.16915 | 1.187 2.970 3.695 3.715; 1.107 1.221 3.386 3.697 |
| VASP | supercell | r2scan+rvv10 | 330 eV | 72 | one point | +1 | −2165.49785 | 1.130 1.140 3.286 3.773; 1.087 1.132 1.680 3.323 |
| VASP | supercell distorted for a carrier | pbesol | 300 eV | 72 | one point |  | −219.43277 | 1.288 2.285 3.199 3.287 |
| VASP | supercell distorted for a carrier | pbesol | 300 eV | 72 | one point |  | −219.44221 | 1.276 2.264 3.192 3.278 |
| VASP | supercell distorted for a carrier | pbesol | 300 eV | 72 | one point |  | −219.24344 | 1.410 2.197 3.146 3.286 |
| VASP | supercell distorted for a carrier | pbesol | 300 eV | 72 | one point |  | −219.12716 | 1.361 2.118 3.161 3.275 |
| VASP | supercell distorted for a carrier | r2scan+rvv10 | 330 eV | 72 | one point |  | −2163.72213 | 1.335 2.281 3.561 3.706 |
| VASP | supercell | pbesol | 300 eV | 72 | one point |  | −220.14272 | 1.064 1.080 3.066 3.337 |
| VASP | supercell | pbesol | 300 eV | 72 | one point |  | −225.62584 | 1.051 1.067 3.318 3.324 |
